# Inelastic neutron scattering: NaZn6Cu6Ag5I24, polymorph S908

The nominal charges in NaZn6Cu6Ag5I24 are Na +1, Zn +2, Cu +1, Ag +1 and I -1.

Inelastic neutron scattering of polymorph S908: peaks of a powder's coherent one-phonon spectrum at 20 K, from the learned potential's phonons, averaged over Q from 2 to 10 1/Å
A peak is a bin, 0.36 meV wide, that stands over three combined standard errors above the dip between it and any higher one. The search starts after the first bin that lies wholly above 0.1 THz, and at most the ten highest are listed.
| Energy (meV) | THz | S (fm² per meV and atom) | Standard error of S over ten batches of directions |
| --- | --- | --- | --- |
| 3.0 | 0.74 | 0.6141 | ±0.0163 |
| 4.5 | 1.08 | 0.7234 | ±0.0121 |
| 7.0 | 1.69 | 0.3047 | ±0.0051 |
| 14.5 | 3.51 | 0.1384 | ±0.0015 |
| 15.2 | 3.68 | 0.1625 | ±0.0032 |
| 16.3 | 3.94 | 0.1118 | ±0.0024 |
| 17.0 | 4.12 | 0.1186 | ±0.0024 |
| 17.7 | 4.29 | 0.1380 | ±0.0025 |
| 21.3 | 5.16 | 0.0771 | ±0.0009 |
| 22.4 | 5.42 | 0.0671 | ±0.0016 |

Limits and warnings
The bars cover the sampling alone. Incoherent scattering, absorption, scattering by several phonons and the modes' widths are left out, as is which Q and E an instrument can reach.
In S908 52% of the rms force at 600 K isn't harmonic, so its values at that temperature and above are rough.
For Cu in S908 54% of the rms force isn't harmonic at 300 K, so that element's motion is rough from there.
No separate long-range electric term is added to the phonons, so the splitting of longitudinal from transverse optical modes is missing at Γ and rough near it.

Wall time and hardware
The phonons, the pair distributions and the neutron spectra together, in the learned potential, for S908 (42 atoms in the cell): 20 s on one H100 and 20 CPU cores, both shared with up to five other calculations.
